# A search for the first reaction for S4: Sn2B2OF8

Its self-consistent runs, the preliminary ones and those for corrections included. Energies and band edges depend on the cutoff and k-points, and different programs and functionals share no zero
| Program | Functional | Cutoff (eV) | Cell | Å³/atom | k-points | Energy (eV) | Pressure (GPa) | Largest force (eV/Å) |
| --- | --- | --- | --- | --- | --- | --- | --- | --- |
| VASP | r2scan+rvv10 (spin) | 500 | Sn1B2F8 | 12.051 | 14 | −93.26068 |  | 0.1216 |
| VASP | r2scan+rvv10 | 600 | Sn1B2F8 | 11.651 | 10 | −93.29816 | −0.128 | 0.0233 |
| VASP | r2scan+rvv10 | 600 | Sn1B2F8 | 11.651 | 55 | −93.29872 | −0.155 | 0.0200 |
| VASP | r2scan+rvv10 (spin) | 500 | Sn8B4F28 | 16.553 | 5 | −411.19580 |  | 0.1145 |
| VASP | r2scan+rvv10 | 600 | Sn8B4F28 | 15.284 | 4 | −411.30180 | 0.041 | 0.0153 |
| VASP | r2scan+rvv10 | 600 | Sn8B4F28 | 15.284 | 12 | −411.30292 | −0.001 | 0.0168 |
| VASP | r2scan+rvv10 (spin) | 500 | B2F2O3Sn1 | 10.628 | 13 | −82.25696 |  | 0.0993 |
| VASP | r2scan+rvv10 | 600 | B2F2O3Sn1 | 10.230 | 13 | −82.28241 | 0.071 | 0.0109 |
| VASP | r2scan+rvv10 | 600 | B2F2O3Sn1 | 10.230 | 44 | −82.28251 | 0.005 | 0.0131 |
| VASP | r2scan+rvv10 | 600 | O1H2 | 650.000 | 1 | −15.06426 | −0.002 | 0.0012 |
| VASP | r2scan+rvv10 | 600 | O1H2 | 650.000 | 1 | −15.06427 | −0.002 | 0.0012 |
| VASP | r2scan+rvv10 (spin) | 500 | H24O12 | 7.553 | 6 | −189.25167 |  | 0.1471 |
| VASP | r2scan+rvv10 | 600 | H24O12 | 7.623 | 6 | −189.36414 | 0.038 | 0.0126 |
| VASP | r2scan+rvv10 | 600 | H24O12 | 7.623 | 16 | −189.36403 | −0.232 | 0.0126 |
| VASP | r2scan+rvv10 (spin) | 500 | H24O12 | 7.799 | 6 | −189.14530 |  | 0.1302 |
| VASP | r2scan+rvv10 | 600 | H24O12 | 7.701 | 6 | −189.29033 | 0.054 | 0.0072 |
| VASP | r2scan+rvv10 | 600 | H24O12 | 7.701 | 18 | −189.29000 | −0.189 | 0.0077 |
| VASP | r2scan+rvv10 (spin) | 500 | H8O4 | 6.227 | 12 | −63.04217 |  | 0.1829 |
| VASP | r2scan+rvv10 | 600 | H8O4 | 6.065 | 12 | −63.09342 | 0.128 | 0.0228 |
| VASP | r2scan+rvv10 | 600 | H8O4 | 6.065 | 40 | −63.09322 | −0.156 | 0.0229 |
| VASP | r2scan+rvv10 (spin) | 500 | B4H16O8F12 | 9.009 | 8 | −240.37721 |  | 0.2034 |
| VASP | r2scan+rvv10 | 600 | B4H16O8F12 | 8.161 | 6 | −240.63615 | −0.143 | 0.0188 |
| VASP | r2scan+rvv10 | 600 | B4H16O8F12 | 8.161 | 25 | −240.63781 | −0.261 | 0.0204 |
| VASP | r2scan+rvv10 (spin) | 500 | B4H8O4F12 | 11.009 | 8 | −176.22468 |  | 0.2126 |
| VASP | r2scan+rvv10 | 600 | B4H8O4F12 | 9.201 | 6 | −176.57836 | −0.110 | 0.0320 |
| VASP | r2scan+rvv10 | 600 | B4H8O4F12 | 9.191 | 7 | −176.58001 | 0.087 | 0.0095 |
| VASP | r2scan+rvv10 | 600 | B4H8O4F12 | 9.191 | 30 | −176.57955 | −0.049 | 0.0090 |
| VASP | r2scan+rvv10 (spin) | 500 | Sn12B4F36 | 16.081 | 5 | −560.47505 |  | 0.1523 |
| VASP | r2scan+rvv10 | 600 | Sn12B4F36 | 15.060 | 3 | −560.49593 | 0.017 | 0.0213 |
| VASP | r2scan+rvv10 | 600 | Sn12B4F36 | 15.060 | 11 | −560.49110 | −0.021 | 0.0218 |
| VASP | r2scan+rvv10 (spin) | 500 | B4F12H8O4 | 9.526 | 9 | −176.56751 |  | 0.1441 |
| VASP | r2scan+rvv10 | 600 | B4F12H8O4 | 9.207 | 7 | −176.57890 | 0.043 | 0.0114 |
| VASP | r2scan+rvv10 | 600 | B4F12H8O4 | 9.207 | 30 | −176.57872 | −0.094 | 0.0114 |
| VASP | r2scan+rvv10 (spin) | 500 | Sn20B4F52 | 17.835 | 4 | −857.94791 |  | 0.1620 |
| VASP | r2scan+rvv10 | 600 | Sn20B4F52 | 16.094 | 3 | −858.55989 | −0.019 | 0.0385 |
| VASP | r2scan+rvv10 | 600 | Sn20B4F52 | 16.094 | 10 | −858.56414 | −0.063 | 0.0375 |
| VASP | r2scan+rvv10 (spin) | 500 | B2H6O2F8 | 9.378 | 19 | −107.89811 |  | 0.1780 |
| VASP | r2scan+rvv10 | 600 | B2H6O2F8 | 8.572 | 13 | −107.98992 | −0.115 | 0.0359 |
| VASP | r2scan+rvv10 | 600 | B2H6O2F8 | 8.559 | 14 | −107.98963 | −0.012 | 0.0133 |
| VASP | r2scan+rvv10 | 600 | B2H6O2F8 | 8.559 | 74 | −107.98989 | −0.106 | 0.0130 |
| VASP | r2scan+rvv10 (spin) | 500 | B12H12O24 | 8.803 | 7 | −364.42064 |  | 0.2311 |
| VASP | r2scan+rvv10 | 600 | B12H12O24 | 8.383 | 6 | −364.56791 | 0.015 | 0.0090 |
| VASP | r2scan+rvv10 | 600 | B12H12O24 | 8.383 | 24 | −364.56806 | −0.074 | 0.0086 |
| VASP | r2scan+rvv10 (spin) | 500 | B10Sn2O14F6 | 11.214 | 7 | −302.29595 |  | 0.1321 |
| VASP | r2scan+rvv10 | 600 | B10Sn2O14F6 | 10.609 | 5 | −302.42435 | −0.071 | 0.0184 |
| VASP | r2scan+rvv10 | 600 | B10Sn2O14F6 | 10.609 | 18 | −302.42273 | −0.158 | 0.0174 |
